# A search for the first reaction for S324: MnV3Pd2F21

Its self-consistent runs, the preliminary ones and those for corrections included. Energies and band edges depend on the cutoff and k-points, and different programs and functionals share no zero
| Program | Functional | Cutoff (eV) | Cell | Å³/atom | k-points | Energy (eV) | Pressure (GPa) | Largest force (eV/Å) |
| --- | --- | --- | --- | --- | --- | --- | --- | --- |
| VASP | r2scan+rvv10 (spin) | 500 | V2F8 | 12.833 | 16 | −85.36349 |  | 0.4376 |
| VASP | r2scan+rvv10 (spin) | 600 | V2F8 | 11.940 | 10 | −85.44827 | 0.026 | 0.0085 |
| VASP | r2scan+rvv10 | 500 | V2F8 | 11.940 | 16 | −84.23756 |  | 0.2102 |
| VASP | r2scan+rvv10 (spin) | 500 | V2F8 | 11.940 | 16 | −85.43556 |  | 0.0108 |
| VASP | r2scan+rvv10 (spin) | 500 | V2F8 | 11.940 | 16 | −85.44721 |  | 0.0309 |
| VASP | r2scan+rvv10 (spin) | 500 | V4F16 | 11.940 | 8 | −170.87986 |  | 0.0233 |
| VASP | r2scan+rvv10 (spin) | 500 | V2F8 | 11.940 | 16 | −85.43009 |  | 0.0281 |
| VASP | r2scan+rvv10 (spin) | 500 | V4F16 | 11.940 | 8 | −170.90317 |  | 0.0381 |
| VASP | r2scan+rvv10 (spin) | 500 | V4F16 | 11.940 | 10 | −170.87235 |  | 0.0356 |
| VASP | r2scan+rvv10 (spin) | 500 | V2F8 | 11.940 | 16 | −85.43519 |  | 0.0112 |
| VASP | r2scan+rvv10 (spin) | 600 | V4F16 | 11.940 | 30 | −170.92325 | −0.029 | 0.0387 |
| VASP | r2scan+rvv10 (spin) | 500 | V8F40 | 13.393 | 5 | −380.37592 |  | 0.5050 |
| VASP | r2scan+rvv10 | 600 | V8F40 | 12.939 | 4 | −380.45086 | −0.016 | 0.0165 |
| VASP | r2scan+rvv10 | 600 | V8F40 | 12.939 | 15 | −380.45245 | −0.009 | 0.0163 |
| VASP | r2scan+rvv10 (spin) | 500 | Mn1Pd1F6 | 12.299 | 14 | −71.88464 |  | 0.1300 |
| VASP | r2scan+rvv10 (spin) | 600 | Mn1Pd1F6 | 11.994 | 10 | −71.89966 | 0.097 | 0.0225 |
| VASP | r2scan+rvv10 | 500 | Mn1Pd1F6 | 11.994 | 14 | −68.89370 |  | 0.3507 |
| VASP | r2scan+rvv10 (spin) | 500 | Mn1Pd1F6 | 11.994 | 14 | −71.89232 |  | 0.0286 |
| VASP | r2scan+rvv10 (spin) | 500 | Mn1Pd1F6 | 11.994 | 14 | −71.93676 |  | 0.1493 |
| VASP | r2scan+rvv10 (spin) | 500 | Mn2Pd2F12 | 11.994 | 20 | −143.78137 |  | 0.1260 |
| VASP | r2scan+rvv10 (spin) | 500 | Mn2Pd2F12 | 11.994 | 8 | −143.83858 |  | 0.2831 |
| VASP | r2scan+rvv10 (spin) | 600 | Mn1Pd1F6 | 11.773 | 10 | −71.95448 | 0.011 | 0.0012 |
| VASP | r2scan+rvv10 (spin) | 500 | F6Pd1V1 | 12.704 | 26 | −73.72270 |  | 0.4833 |
| VASP | r2scan+rvv10 (spin) | 600 | F6Pd1V1 | 12.403 | 26 | −73.77065 | −0.057 | 0.0357 |
| VASP | r2scan+rvv10 (spin) | 600 | F6Pd1V1 | 12.403 | 112 | −73.77060 | −0.049 | 0.0356 |
| VASP | r2scan+rvv10 | 500 | F6Pd1V1 | 12.403 | 51 | −72.93121 |  | 0.6882 |
| VASP | r2scan+rvv10 (spin) | 500 | F6Pd1V1 | 12.403 | 51 | −73.75043 |  | 0.0558 |
| VASP | r2scan+rvv10 (spin) | 500 | F6Pd1V1 | 12.403 | 51 | −73.84354 |  | 0.2155 |
| VASP | r2scan+rvv10 (spin) | 500 | F12Pd2V2 | 12.403 | 21 | −147.62153 |  | 0.1901 |
| VASP | r2scan+rvv10 (spin) | 500 | F6Pd1V1 | 12.403 | 42 | −73.74894 |  | 0.0553 |
| VASP | r2scan+rvv10 (spin) | 500 | F12Pd2V2 | 12.403 | 21 | −147.60513 |  | 0.4541 |
| VASP | r2scan+rvv10 (spin) | 500 | F6Pd1V1 | 12.403 | 42 | −73.74843 |  | 0.0556 |
| VASP | r2scan+rvv10 (spin) | 500 | F12Pd2V2 | 12.403 | 21 | −147.67249 |  | 0.2785 |
| VASP | r2scan+rvv10 (spin) | 500 | F6Pd1V1 | 12.403 | 42 | −73.74979 |  | 0.0554 |
| VASP | r2scan+rvv10 (spin) | 500 | F12Pd2V2 | 12.403 | 21 | −147.62374 |  | 0.4512 |
| VASP | r2scan+rvv10 (spin) | 500 | F12Pd2V2 | 12.403 | 21 | −147.71999 |  | 0.1901 |
| VASP | r2scan+rvv10 (spin) | 500 | F12Pd2V2 | 12.403 | 21 | −147.61000 |  | 0.3006 |
| VASP | r2scan+rvv10 (spin) | 600 | F12Pd2V2 | 12.340 | 14 | −147.77179 | 0.011 | 0.0085 |
| VASP | r2scan+rvv10 (spin) | 600 | F12Pd2V2 | 12.341 | 14 | −147.77193 | 0.074 | 0.0046 |
| VASP | r2scan+rvv10 (spin) | 500 | Ba4F10 | 16.908 | 8 | −188.24522 |  | 0.0803 |
| VASP | r2scan+rvv10 (spin) | 600 | Ba4F10 | 16.628 | 12 | −188.27629 | −0.018 | 0.0041 |
| VASP | r2scan+rvv10 | 500 | Ba4F10 | 16.628 | 17 | −187.78179 |  | 0.1490 |
| VASP | r2scan+rvv10 (spin) | 500 | Ba4F10 | 16.628 | 17 | −188.26484 |  | 0.0253 |
| VASP | r2scan+rvv10 (spin) | 500 | Ba4F10 | 16.628 | 17 | −187.78176 |  | 0.1479 |
| VASP | r2scan+rvv10 (spin) | 500 | Ba4F10 | 16.628 | 17 | −188.26003 |  | 0.0347 |
| VASP | r2scan+rvv10 (spin) | 500 | Ba4F10 | 16.628 | 17 | −188.25931 |  | 0.0370 |
| VASP | r2scan+rvv10 (spin) | 500 | Ba4F10 | 16.628 | 17 | −188.09515 |  | 0.1698 |
| VASP | r2scan+rvv10 (spin) | 500 | Ba8F20 | 16.628 | 12 | −376.52258 |  | 0.0342 |
| VASP | r2scan+rvv10 (spin) | 600 | Ba4F10 | 16.628 | 42 | −188.26667 | −0.036 | 0.0606 |
| VASP | r2scan+rvv10 (spin) | 500 | Ba1F2 | 19.762 | 10 | −45.63153 |  | 0.0000 |
| VASP | r2scan+rvv10 | 600 | Ba1F2 | 19.520 | 8 | −45.62520 | 0.014 | 0.0000 |
| VASP | r2scan+rvv10 | 600 | Ba1F2 | 19.520 | 20 | −45.62528 | −0.003 | 0.0000 |
| VASP | r2scan+rvv10 (spin) | 500 | Ba4F8 | 17.914 | 10 | −182.44329 |  | 0.0223 |
| VASP | r2scan+rvv10 | 600 | Ba4F8 | 17.558 | 8 | −182.44200 | 0.011 | 0.0232 |
| VASP | r2scan+rvv10 | 600 | Ba4F8 | 17.558 | 28 | −182.44258 | −0.007 | 0.0232 |
| VASP | r2scan+rvv10 (spin) | 500 | Ba2F4 | 17.015 | 10 | −90.81487 |  | 0.0000 |
| VASP | r2scan+rvv10 | 600 | Ba2F4 | 16.470 | 8 | −90.82953 | 0.026 | 0.0000 |
| VASP | r2scan+rvv10 | 600 | Ba2F4 | 16.470 | 24 | −90.82941 | −0.006 | 0.0000 |
| VASP | r2scan+rvv10 (spin) | 500 | Pd4F8 | 12.237 | 6 | −123.52368 |  | 0.0833 |
| VASP | r2scan+rvv10 (spin) | 600 | Pd4F8 | 12.585 | 6 | −123.60507 | −0.182 | 0.0032 |
| VASP | r2scan+rvv10 (spin) | 600 | Pd4F8 | 12.585 | 15 | −123.60428 | −0.193 | 0.0033 |
| VASP | r2scan+rvv10 | 500 | Pd4F8 | 12.585 | 8 | −121.73402 |  | 0.0617 |
| VASP | r2scan+rvv10 (spin) | 500 | Pd4F8 | 12.585 | 8 | −123.59617 |  | 0.0130 |
| VASP | r2scan+rvv10 (spin) | 500 | Pd4F8 | 12.585 | 16 | −123.94639 |  | 0.0935 |
| VASP | r2scan+rvv10 (spin) | 500 | Pd8F16 | 12.585 | 6 | −247.70605 |  | 0.1179 |
| VASP | r2scan+rvv10 (spin) | 600 | Pd4F8 | 12.585 | 35 | −123.95262 | −1.188 | 0.0911 |
| VASP | r2scan+rvv10 (spin) | 500 | Ba1Mn1F6 | 13.651 | 12 | −87.57182 |  | 0.1408 |
| VASP | r2scan+rvv10 (spin) | 600 | Ba1Mn1F6 | 13.488 | 12 | −87.58776 | 0.002 | 0.0012 |
| VASP | r2scan+rvv10 | 500 | Ba1Mn1F6 | 13.488 | 12 | −84.55794 |  | 0.0978 |
| VASP | r2scan+rvv10 (spin) | 500 | Ba1Mn1F6 | 13.488 | 12 | −87.58049 |  | 0.0049 |
| VASP | r2scan+rvv10 (spin) | 500 | Ba2Mn2F12 | 13.488 | 6 | −175.16471 |  | 0.0025 |
| VASP | r2scan+rvv10 (spin) | 500 | Ba2Mn2F12 | 13.488 | 14 | −175.15977 |  | 0.0084 |
| VASP | r2scan+rvv10 (spin) | 500 | Ba1Mn1F6 | 13.488 | 13 | −87.57556 |  | 0.0052 |
| VASP | r2scan+rvv10 (spin) | 600 | Ba1Mn1F6 | 13.488 | 28 | −87.58733 | 0.023 | 0.0010 |
| VASP | r2scan+rvv10 (spin) | 500 | Ba1V1F6 | 13.922 | 12 | −89.37952 |  | 0.2167 |
| VASP | r2scan+rvv10 (spin) | 600 | Ba1V1F6 | 13.787 | 12 | −89.39662 | −0.004 | 0.0065 |
| VASP | r2scan+rvv10 (spin) | 600 | Ba1V1F6 | 13.787 | 28 | −89.39716 | −0.082 | 0.0062 |
| VASP | r2scan+rvv10 | 500 | Ba1V1F6 | 13.787 | 17 | −88.71902 |  | 0.1152 |
| VASP | r2scan+rvv10 (spin) | 500 | Ba1V1F6 | 13.787 | 17 | −89.38915 |  | 0.0045 |
| VASP | r2scan+rvv10 (spin) | 500 | Ba2V2F12 | 13.787 | 10 | −178.77819 |  | 0.0079 |
| VASP | r2scan+rvv10 (spin) | 500 | Ba2V2F12 | 13.787 | 24 | −178.78250 |  | 0.0142 |
| VASP | r2scan+rvv10 (spin) | 500 | Ba1V1F6 | 13.787 | 23 | −89.38676 |  | 0.0029 |
